# Powder patterns and thermal motion: Eu3Nb4CrO16, polymorph S5

DFT here is VASP in r²SCAN+rVV10.

The nominal charges in Eu3Nb4CrO16 are Eu +3, Nb +5, Cr +3 and O -2.

Conventional cell of polymorph S5 at 300 K, from DFT's static cell and the learned potential's expansion by zero-point and thermal motion together
| Space group | a (Å) | b | c | α (°) | β | γ |
| --- | --- | --- | --- | --- | --- | --- |
| Cc | 40.560 | 5.524 | 5.318 | 90.0 | 94.1 | 90.0 |

Its highest X-ray peaks from 2θ = 3.1° to 70°, simulated for a wavelength of 1.5406 Å and lines 0.12° wide, each given by the reflection that adds the most at its top, and how far the learned potential's own cell would shift that
| h k l | d (Å) | 2θ (°) | Peak's height (highest = 100) | Shift in 2θ (°) |
| --- | --- | --- | --- | --- |
| 7 1 −1 | 3.269 | 27.26 | 26 | 0.07 |
| 7 1 1 | 3.117 | 28.61 | 100 | 0.05 |
| 9 1 −1 | 2.991 | 29.85 | 75 | 0.09 |
| 0 2 0 | 2.762 | 32.39 | 22 | 0.01 |
| 2 2 −2 | 1.914 | 47.47 | 22 | 0.06 |
| 16 2 0 | 1.865 | 48.79 | 27 | 0.13 |

Mean square displacements in S5 at 300 K, in the learned potential (Å²)
| O | Cr | Nb | Eu |
| --- | --- | --- | --- |
| 0.0058 | 0.0033 | 0.0033 | 0.0038 |

Limits and warnings
Texture, absorption, anomalous scattering and diffuse scattering are left out.
The neutron pattern is the nuclei's alone, with no magnetic lines.
Neutrons are strongly absorbed by natural Eu, and that absorption is left out.
No separate long-range electric term is added to the phonons, so the splitting of longitudinal from transverse optical modes is missing at Γ and rough near it.


DFT did not finish relaxing S5, so its peaks' angles, and their shifts in the learned potential's cell, are for a cell that isn't
  at DFT's minimum.